# A search for the first reaction for F1-1: BaSrHgPbO4

Its self-consistent runs, the preliminary ones and those for corrections included. Energies and band edges depend on the cutoff and k-points, and different programs and functionals share no zero
| Program | Functional | Cutoff (eV) | Cell | Å³/atom | k-points | Energy (eV) | Pressure (GPa) | Largest force (eV/Å) |
| --- | --- | --- | --- | --- | --- | --- | --- | --- |
| VASP | r2scan+rvv10 (spin) | 500 | Ba2Pb1O4 | 17.839 | 9 | −149.28579 |  | 0.1005 |
| VASP | r2scan+rvv10 | 600 | Ba2Pb1O4 | 17.578 | 8 | −149.29722 | 0.024 | 0.0117 |
| VASP | r2scan+rvv10 | 600 | Ba2Pb1O4 | 17.578 | 20 | −149.29986 | 0.033 | 0.0141 |
| VASP | r2scan+rvv10 (spin) | 500 | Sr4Pb2O8 | 15.705 | 12 | −268.10270 |  | 0.0444 |
| VASP | r2scan+rvv10 | 600 | Sr4Pb2O8 | 15.523 | 8 | −268.10927 | −0.017 | 0.0039 |
| VASP | r2scan+rvv10 | 600 | Sr4Pb2O8 | 15.523 | 30 | −268.11387 | 0.020 | 0.0048 |
| VASP | r2scan+rvv10 | 600 | C1O2 | 650.000 | 1 | −25.19194 | −0.000 | 0.0065 |
| VASP | r2scan+rvv10 | 600 | C1O2 | 650.000 | 1 | −25.19194 | −0.000 | 0.0066 |
| VASP | r2scan+rvv10 (spin) | 500 | C4O8 | 17.268 | 4 | −101.83379 |  | 0.3835 |
| VASP | r2scan+rvv10 | 600 | C4O8 | 13.412 | 4 | −102.13508 | −0.073 | 0.0234 |
| VASP | r2scan+rvv10 | 600 | C4O8 | 13.446 | 4 | −102.13466 | −0.009 | 0.0006 |
| VASP | r2scan+rvv10 | 600 | C4O8 | 13.446 | 15 | −102.13500 | −0.185 | 0.0004 |
| VASP | r2scan+rvv10 (spin) | 500 | C4O8 | 14.733 | 6 | −102.00402 |  | 0.3249 |
| VASP | r2scan+rvv10 | 600 | C4O8 | 13.441 | 4 | −102.13432 | −0.039 | 0.0099 |
| VASP | r2scan+rvv10 | 600 | C4O8 | 13.441 | 15 | −102.13514 | −0.208 | 0.0097 |
| VASP | r2scan+rvv10 (spin) | 500 | C2O4 | 14.759 | 18 | −50.96311 |  | 0.3321 |
| VASP | r2scan+rvv10 | 600 | C2O4 | 13.429 | 15 | −51.01568 | −0.078 | 0.0307 |
| VASP | r2scan+rvv10 | 600 | C2O4 | 13.429 | 60 | −51.01582 | −0.233 | 0.0301 |
| VASP | r2scan+rvv10 (spin) | 500 | Ba4C4O12 | 15.212 | 8 | −267.80376 |  | 0.1223 |
| VASP | r2scan+rvv10 | 600 | Ba4C4O12 | 14.936 | 6 | −267.88063 | 0.029 | 0.0149 |
| VASP | r2scan+rvv10 | 600 | Ba4C4O12 | 14.936 | 20 | −267.88133 | −0.065 | 0.0159 |
| VASP | r2scan+rvv10 (spin) | 500 | Ba2Pb2O6 | 15.855 | 8 | −220.21707 |  | 0.0173 |
| VASP | r2scan+rvv10 | 600 | Ba2Pb2O6 | 15.652 | 8 | −220.22724 | 0.029 | 0.0036 |
| VASP | r2scan+rvv10 | 600 | Ba2Pb2O6 | 15.652 | 27 | −220.23679 | 0.024 | 0.0059 |
| VASP | r2scan+rvv10 (spin) | 500 | Ba2Pb6O8 | 21.251 | 6 | −461.51691 |  | 0.1113 |
| VASP | r2scan+rvv10 | 600 | Ba2Pb6O8 | 20.364 | 4 | −461.57258 | 0.030 | 0.0054 |
| VASP | r2scan+rvv10 | 600 | Ba2Pb6O8 | 20.364 | 12 | −461.59064 | 0.006 | 0.0094 |
| VASP | r2scan+rvv10 (spin) | 500 | Sr4C4O12 | 12.900 | 10 | −236.97039 |  | 0.2003 |
| VASP | r2scan+rvv10 | 600 | Sr4C4O12 | 12.672 | 8 | −237.03718 | 0.018 | 0.0065 |
| VASP | r2scan+rvv10 | 600 | Sr4C4O12 | 12.672 | 24 | −237.03838 | −0.060 | 0.0082 |
| VASP | r2scan+rvv10 (spin) | 500 | Sr1Hg1O2 | 20.309 | 10 | −87.27062 |  | 0.0462 |
| VASP | r2scan+rvv10 | 600 | Sr1Hg1O2 | 19.887 | 8 | −87.28495 | 0.072 | 0.0014 |
| VASP | r2scan+rvv10 | 600 | Sr1Hg1O2 | 19.887 | 35 | −87.28610 | 0.048 | 0.0017 |
| VASP | r2scan+rvv10 (spin) | 500 | Ba2Pb2O6 | 15.847 | 10 | −220.20980 |  | 0.0845 |
| VASP | r2scan+rvv10 | 600 | Ba2Pb2O6 | 15.645 | 10 | −220.22700 | 0.069 | 0.0088 |
| VASP | r2scan+rvv10 | 600 | Ba2Pb2O6 | 15.645 | 39 | −220.23653 | 0.076 | 0.0135 |
| VASP | r2scan+rvv10 (spin) | 500 | Ba2Pb2O6 | 15.795 | 6 | −220.20605 |  | 0.0084 |
| VASP | r2scan+rvv10 | 600 | Ba2Pb2O6 | 15.629 | 6 | −220.21441 | 0.002 | 0.0016 |
| VASP | r2scan+rvv10 | 600 | Ba2Pb2O6 | 15.629 | 18 | −220.22727 | −0.014 | 0.0047 |
| VASP | r2scan+rvv10 (spin) | 500 | Ba6Pb4O14 | 17.016 | 6 | −518.83540 |  | 0.1139 |
| VASP | r2scan+rvv10 | 600 | Ba6Pb4O14 | 16.775 | 6 | −518.87009 | 0.028 | 0.0116 |
| VASP | r2scan+rvv10 | 600 | Ba6Pb4O14 | 16.775 | 18 | −518.87714 | 0.028 | 0.0124 |
